# HSE06 under pressure for S53: NiH2BrN

Its self-consistent runs, the preliminary ones and those for corrections included. Energies and band edges depend on the cutoff and k-points, and different programs and functionals share no zero. A gap that is reported also takes in k-points off these meshes
| Program | Functional | Cutoff (eV) | Cell | Å³/atom | k-points | Energy (eV) | Band edges on its mesh (eV) | Pressure (GPa) | Largest force (eV/Å) |
| --- | --- | --- | --- | --- | --- | --- | --- | --- | --- |
| Our DFT code | r2scan+rvv10 (spin) | 500 | Ni8N8H16Br8 | 12.364 | 18 | −72432.09339 | 5.3212 6.2868 | −0.407 | 0.0004 |
| Our DFT code | r2scan+rvv10 (spin) | 500 | Ni8N8H16Br8 | 12.540 | 18 | −72432.05307 | 5.1264 6.1292 | −0.926 | 0.0001 |
| Our DFT code | r2scan+rvv10 (spin) | 500 | Ni8N8H16Br8 | 12.488 | 18 | −72432.08693 | 5.1824 6.1670 | −0.726 | 0.0005 |
| Our DFT code | r2scan+rvv10 (spin) | 500 | Ni8N8H16Br8 | 12.119 | 18 | −72432.08964 | 5.6021 6.5205 | 0.345 | 0.0005 |
| Our DFT code | r2scan+rvv10 (spin) | 500 | Ni8N8H16Br8 | 12.614 | 18 | −72432.05280 | 5.0461 6.0565 | −1.080 | 0.0011 |
| Our DFT code | r2scan+rvv10 (spin) | 500 | Ni8N8H16Br8 | 12.119 | 18 | −72432.09032 | 5.6021 6.5202 | 0.347 | 0.0005 |
| Our DFT code | r2scan+rvv10 (spin) | 500 | Ni8N8H16Br8 | 12.614 | 18 | −72432.05211 | 5.0462 6.0567 | −1.082 | 0.0010 |
| Our DFT code | hse06 (spin) | 500 | Ni8N8H16Br8 | 12.364 | 5 | −72327.25124 | 4.6316 7.5648 |  |  |
| Our DFT code | r2scan+rvv10 (spin) | 500 | Ni8N8H16Br8 | 12.119 | 18 | −72432.09032 | 5.6021 6.5202 |  |  |
| Our DFT code | r2scan+rvv10 (spin) | 500 | Ni8N8H16Br8 | 12.364 | 18 | −72432.09339 | 5.3212 6.2868 |  |  |
| Our DFT code | r2scan+rvv10 (spin) | 500 | Ni8N8H16Br8 | 12.614 | 18 | −72432.05211 | 5.0462 6.0567 |  |  |
| Our DFT code | hse06 (spin) | 500 | Ni8N8H16Br8 | 12.119 | 5 | −72327.10685 | 4.9079 7.7880 |  |  |
| Our DFT code | hse06 (spin) | 500 | Ni8N8H16Br8 | 12.364 | 5 | −72327.25540 | 4.6296 7.5613 |  |  |
| Our DFT code | hse06 (spin) | 500 | Ni8N8H16Br8 | 12.614 | 5 | −72327.35857 | 4.3575 7.3373 |  |  |
